# The study of a defect in HSE06 for S1: PoPtO3

Its other runs
| Program | Run | Functional | Cutoff or basis | Atoms | k-mesh | Charge | Energy (eV) | Levels round the gap (eV) |
| --- | --- | --- | --- | --- | --- | --- | --- | --- |
| VASP | supercell | pbesol | 420 eV | 80 | one point |  | −481.35554 | 5.996 6.024 7.639 7.768 |
| VASP | supercell | pbesol | 420 eV | 80 | one point | +1 | −484.56233 | 5.990 5.999 7.355 7.578 |
| VASP | supercell | pbesol | 420 eV | 80 | one point | +1 | −485.09434 | 5.968 6.006 7.509 7.652 |
| VASP | supercell | pbesol | 420 eV | 80 | one point | -1 | −470.13466 | 6.031 7.447 7.636 7.696 |
| VASP | supercell | pbesol | 420 eV | 80 | one point | -1 | −470.67148 | 6.005 6.139 7.507 7.636 |
| VASP | supercell | pbesol | 420 eV | 80 | one point | -1 | −470.13362 | 6.032 7.446 7.638 7.693 |
| VASP | supercell | pbesol | 420 eV | 80 | one point | -1 | −470.37457 | 6.222 6.287 7.528 7.616 |
| VASP | supercell | pbesol | 420 eV | 80 | one point | -1 | −470.13173 | 6.034 7.448 7.635 7.695 |
| VASP | supercell | pbesol | 420 eV | 80 | one point | -3 | −454.94907 | 7.419 7.544 7.665 7.687 |
| VASP | supercell | pbesol | 420 eV | 80 | one point | -3 | −456.17067 | 6.235 6.742 7.619 7.717 |
| VASP | supercell | pbesol | 420 eV | 80 | one point | -3 | −454.94680 | 7.421 7.545 7.664 7.684 |
| VASP | supercell | pbesol | 420 eV | 80 | one point | -3 | −455.40168 | 6.230 7.426 7.569 7.670 |
| VASP | supercell | pbesol | 420 eV | 80 | one point | -3 | −454.94676 | 7.420 7.545 7.665 7.687 |
| VASP | supercell | pbesol | 420 eV | 80 | one point | +1 | −485.09300 | 5.970 6.008 7.511 7.652 |
| VASP | supercell | pbesol | 420 eV | 80 | one point | -2 | −463.25463 | 6.161 7.269 7.618 7.718; 6.016 6.203 7.449 7.632 |
| VASP | supercell | pbesol | 420 eV | 80 | one point | -2 | −463.25554 | 6.151 7.236 7.622 7.723; 6.019 6.194 7.422 7.636 |
| VASP | supercell | pbesol | 420 eV | 80 | one point | -2 | −463.25448 | 6.156 7.287 7.619 7.719; 6.016 6.196 7.459 7.633 |
| VASP | supercell | pbesol | 420 eV | 80 | one point |  | −477.61925 | 6.014 7.438 7.632 7.702; 5.964 6.024 7.518 7.663 |
| VASP | supercell | pbesol | 420 eV | 80 | one point |  | −477.61582 | 6.013 7.435 7.624 7.701; 5.964 6.023 7.521 7.659 |
| VASP | supercell | pbesol | 420 eV | 80 | one point |  | −477.61923 | 6.013 7.438 7.627 7.703; 5.964 6.024 7.520 7.661 |
| VASP | supercell | r2scan+rvv10 | 420 eV | 80 | one point |  | −2110.67767 | 5.747 5.874 7.840 7.955 |
| VASP | supercell | r2scan+rvv10 | 420 eV | 80 | one point | +1 | −2114.84099 | 5.724 5.853 7.691 7.835 |
| VASP | supercell | r2scan+rvv10 | 420 eV | 80 | one point | -1 | −2100.47310 | 5.802 5.982 7.633 7.829 |
| VASP | supercell | r2scan+rvv10 | 420 eV | 80 | one point | -3 | −2085.86549 | 6.087 6.687 7.809 7.888 |
| VASP | supercell | r2scan+rvv10 | 420 eV | 80 | one point | -2 | −2093.02066 | 6.007 7.203 7.807 7.893; 5.812 6.074 7.639 7.827 |
| VASP | supercell | r2scan+rvv10 | 420 eV | 80 | one point |  | −2107.20805 | 5.859 7.562 7.795 7.870; 5.718 5.871 7.740 7.857 |
| VASP | supercell distorted for a carrier | pbesol | 420 eV | 80 | one point | +1 | −484.62954 | 5.979 6.014 6.916 7.623 |
| VASP | supercell distorted for a carrier | pbesol | 420 eV | 80 | one point | +1 | −484.50477 | 5.970 6.005 6.999 7.535 |
| VASP | supercell distorted for a carrier | r2scan+rvv10 | 420 eV | 80 | one point | +1 | −2114.27345 | 5.745 5.867 6.882 7.814 |
| VASP | supercell distorted for a carrier | r2scan+rvv10 | 420 eV | 80 | one point | +1 | −2114.45418 | 5.738 5.851 7.239 7.745 |
| VASP | supercell | pbesol | 420 eV | 80 | one point | +1 | −485.09363 | 5.967 6.007 7.507 7.653 |
| VASP | supercell | pbesol | 420 eV | 80 | one point | +1 | −485.09431 | 5.968 6.008 7.510 7.653 |
| VASP | supercell | pbesol | 420 eV | 80 | one point |  | −481.35435 | 5.998 6.023 7.640 7.769 |
| VASP | supercell | hse06 | 420 eV | 80 | one point | +1 | −570.70976 | 5.014 5.320 7.993 8.132 |
| VASP | supercell | hse06 | 420 eV | 80 | one point |  | −567.33604 | 5.002 5.344 8.156 8.247 |
| VASP | supercell | hse06 | 420 eV | 80 | one point |  | −562.76297 | 5.319 7.557 8.074 8.164; 5.019 5.332 8.046 8.159 |
| VASP | supercell | hse06 | 420 eV | 80 | one point | -1 | −556.02778 | 5.210 5.498 7.885 8.124 |
| VASP | supercell | hse06 | 420 eV | 80 | one point | -3 | −541.32261 | 5.579 6.377 8.067 8.147 |
| VASP | supercell | hse06 | 420 eV | 80 | one point |  | −562.99932 | 5.327 6.772 8.119 8.165; 5.206 5.364 8.085 8.166 |
